# A search under pressure: Ba12Zr2Ti2Si3Ge3Pb2O36

DFT here is VASP in r²SCAN+rVV10.

BaGe2O5 at 5 GPa, as DFT relaxed it:
Cmce; a 5.496, b 9.761, c 13.952, α 90.0, β 90.0, γ 90.0
Ba 8f 0.000 0.334 0.080
Ge 8f 0.000 0.001 0.138
Ge 8f 0.500 0.169 0.180
O 16g 0.243 0.412 0.910
O 8e 0.750 0.245 0.250
O 8f 0.000 0.001 0.262
O 8f 0.000 0.328 0.404
Ba has 12 O at 2.74–2.93 Å; Ge has 4 or 6 O at 1.73–2.00 Å.

VASP's OSZICAR for BaGe2O5 at 5 GPa, and the stress from its OUTCAR, to which the script adds a correction for the finite basis (the Pulay stress):
       N       E                     dE             d eps       ncg     rms          rms(c)
DAV:   1    -0.405744331285E+03   -0.40574E+03   -0.75331E+00  9208   0.219E+01    0.322E+00
DAV:   2    -0.405784825297E+03   -0.40494E-01   -0.97298E-01 11432   0.114E+01    0.308E+00
DAV:   3    -0.405798536501E+03   -0.13711E-01   -0.21540E-01 10968   0.295E+00    0.216E+00
DAV:   4    -0.405800247272E+03   -0.17108E-02   -0.22045E-02 11360   0.122E+00    0.124E+00
DAV:   5    -0.405800440495E+03   -0.19322E-03   -0.81796E-03 11000   0.111E+00    0.425E-01
DAV:   6    -0.405800700932E+03   -0.26044E-03   -0.39221E-03 10912   0.429E-01    0.192E-01
DAV:   7    -0.405800695738E+03    0.51944E-05   -0.78017E-04 11400   0.213E-01    0.739E-02
DAV:   8    -0.405800705239E+03   -0.95014E-05   -0.11092E-04  9120   0.740E-02    0.370E-02
DAV:   9    -0.405800718678E+03   -0.13439E-04   -0.14605E-05  4840   0.340E-02    0.651E-03
DAV:  10    -0.405800719899E+03   -0.12213E-05   -0.63204E-06  4440   0.280E-02
   1 F= -.40580072E+03 E0= -.40580072E+03  d E =-.887390E-16
  in kB      46.39276    46.95380    46.96586     0.00000     0.00000     0.00000
  external pressure =       46.77 kB  Pullay stress =        0.00 kB

ZrGeO4 at 5 GPa, as DFT relaxed it:
I41/a (origin choice 1); a 4.842, b 4.842, c 10.466, α 90.0, β 90.0, γ 90.0
Zr 4a 0.500 0.500 0.500
Ge 4b 0.000 0.000 0.500
O 16f 0.734 0.173 0.583
Zr has 8 O at 2.13–2.24 Å; Ge has 4 O at 1.77 Å.

VASP's OSZICAR for ZrGeO4 at 5 GPa, and the stress from its OUTCAR, to which the script adds a correction for the finite basis (the Pulay stress):
       N       E                     dE             d eps       ncg     rms          rms(c)
DAV:   1    -0.156112825455E+03   -0.15611E+03   -0.37922E+00  4568   0.181E+01    0.325E+00
DAV:   2    -0.156081085064E+03    0.31740E-01   -0.20658E-01  4848   0.434E+00    0.226E+00
DAV:   3    -0.156076171604E+03    0.49135E-02   -0.64672E-02  4416   0.157E+00    0.864E-01
DAV:   4    -0.156076528762E+03   -0.35716E-03   -0.56101E-03  4808   0.852E-01    0.131E-01
DAV:   5    -0.156076329718E+03    0.19904E-03   -0.85344E-04  5040   0.292E-01    0.667E-02
DAV:   6    -0.156076228540E+03    0.10118E-03   -0.36573E-04  4560   0.118E-01    0.747E-02
DAV:   7    -0.156076225879E+03    0.26613E-05   -0.39086E-05  4416   0.510E-02    0.469E-02
DAV:   8    -0.156076227315E+03   -0.14358E-05   -0.51554E-06  2336   0.311E-02
   1 F= -.15607623E+03 E0= -.15607623E+03  d E =-.341225E-11
  in kB      43.68437    43.68437    43.90618    -0.00012     0.00000    -0.00000
  external pressure =       43.76 kB  Pullay stress =        0.00 kB

BaPbO3 at 5 GPa, as DFT relaxed it:
I4/mcm; a 5.918, b 5.918, c 8.599, α 90.0, β 90.0, γ 90.0
Ba 4b 0.500 0.000 0.250
Pb 4c 0.000 0.000 0.500
O 8h 0.700 0.200 0.500
O 4a 0.500 0.500 0.250
Ba has 8 O at 2.73–2.96 Å; Pb has 6 O at 2.13–2.15 Å.

VASP's OSZICAR for BaPbO3 at 5 GPa, and the stress from its OUTCAR, to which the script adds a correction for the finite basis (the Pulay stress):
       N       E                     dE             d eps       ncg     rms          rms(c)
DAV:   1    -0.220187241002E+03   -0.22019E+03   -0.35794E+00  8832   0.253E+01    0.199E+00
DAV:   2    -0.220140370260E+03    0.46871E-01   -0.25806E-01 10768   0.906E+00    0.742E-01
DAV:   3    -0.220141996791E+03   -0.16265E-02   -0.29911E-02  9520   0.173E+00    0.365E-01
DAV:   4    -0.220142217738E+03   -0.22095E-03   -0.57856E-03 10712   0.740E-01    0.141E-01
DAV:   5    -0.220142094737E+03    0.12300E-03   -0.96132E-04 10184   0.461E-01    0.465E-02
DAV:   6    -0.220142102553E+03   -0.78166E-05   -0.11092E-04  9832   0.134E-01    0.253E-02
DAV:   7    -0.220142105650E+03   -0.30970E-05   -0.24091E-05  8548   0.497E-02    0.667E-03
DAV:   8    -0.220142104817E+03    0.83365E-06   -0.28741E-06  5640   0.282E-02
   1 F= -.22014210E+03 E0= -.22014210E+03  d E =-.140214E-07
  in kB      48.26381    48.26381    47.82466     0.00000     0.00000     0.00000
  external pressure =       48.12 kB  Pullay stress =        0.00 kB

Ba2ZrPbO6 at 5 GPa, as DFT relaxed it:
I4/m; a 5.898, b 5.898, c 8.417, α 90.0, β 90.0, γ 90.0
Ba 4d 0.000 0.500 0.250
Zr 2a 0.000 0.000 0.000
Pb 2b 0.500 0.500 0.000
O 8h 0.723 0.785 0.000
O 4e 0.000 0.000 0.246
Ba has 12 O at 2.79–3.15 Å; Zr has 6 O at 2.07 Å; Pb has 6 O at 2.14 Å.

VASP's OSZICAR for Ba2ZrPbO6 at 5 GPa, and the stress from its OUTCAR, to which the script adds a correction for the finite basis (the Pulay stress):
       N       E                     dE             d eps       ncg     rms          rms(c)
DAV:   1    -0.197499216977E+03   -0.19750E+03   -0.31022E+00 10512   0.172E+01    0.138E+00
DAV:   2    -0.197494840082E+03    0.43769E-02   -0.15383E-01 11696   0.302E+00    0.814E-01
DAV:   3    -0.197489713899E+03    0.51262E-02   -0.48253E-02 11328   0.156E+00    0.297E-01
DAV:   4    -0.197489132715E+03    0.58118E-03   -0.42547E-03 11656   0.691E-01    0.165E-01
DAV:   5    -0.197488933828E+03    0.19889E-03   -0.17260E-03 12472   0.343E-01    0.456E-02
DAV:   6    -0.197488913958E+03    0.19870E-04   -0.19170E-04 11696   0.131E-01    0.252E-02
DAV:   7    -0.197488897943E+03    0.16015E-04   -0.30172E-05  8904   0.471E-02    0.484E-03
DAV:   8    -0.197488898470E+03   -0.52684E-06   -0.19666E-06  6688   0.213E-02
   1 F= -.19748890E+03 E0= -.19748890E+03  d E =-.520619-106
  in kB      46.86740    46.86740    46.64530    -0.00005    -0.00000     0.00000
  external pressure =       46.79 kB  Pullay stress =        0.00 kB

BaTiO3 at 5 GPa, as DFT relaxed it:
R3m; a 5.596, b 5.596, c 6.866, α 90.0, β 90.0, γ 120.0
Ba 3a 0.333 0.667 0.668
Ti 3a 0.333 0.667 0.159
O 9b 0.003 0.502 0.012
Ba has 12 O at 2.76–2.85 Å; Ti has 6 O at 1.89–2.07 Å.

VASP's OSZICAR for BaTiO3 at 5 GPa, and the stress from its OUTCAR, to which the script adds a correction for the finite basis (the Pulay stress):
       N       E                     dE             d eps       ncg     rms          rms(c)
DAV:   1    -0.772190171754E+02   -0.77219E+02   -0.18963E+00  4592   0.137E+01    0.309E+00
DAV:   2    -0.770421689242E+02    0.17685E+00   -0.10426E+00  5024   0.116E+01    0.180E+00
DAV:   3    -0.769963824093E+02    0.45787E-01   -0.15495E-01  5392   0.449E+00    0.404E-01
DAV:   4    -0.769958562967E+02    0.52611E-03   -0.85840E-03  4832   0.852E-01    0.123E-01
DAV:   5    -0.769956151490E+02    0.24115E-03   -0.51261E-04  5008   0.289E-01    0.608E-02
DAV:   6    -0.769956165123E+02   -0.13633E-05   -0.15716E-04  5120   0.143E-01    0.200E-02
DAV:   7    -0.769956116936E+02    0.48187E-05   -0.24101E-05  5056   0.604E-02    0.717E-03
DAV:   8    -0.769956119766E+02   -0.28299E-06   -0.16505E-06  3520   0.154E-02
   1 F= -.76995612E+02 E0= -.76995612E+02  d E =-.331847E-31
  in kB      43.68658    43.68658    43.45897     0.00000    -0.00000     0.00000
  external pressure =       43.61 kB  Pullay stress =        0.00 kB

Ba2SiO4 at 5 GPa, as DFT relaxed it:
Pnma; a 7.416, b 5.656, c 9.978, α 90.0, β 90.0, γ 90.0
Ba 4c 0.486 0.250 0.309
Ba 4c 0.658 0.250 0.910
Si 4c 0.731 0.250 0.579
O 8d 0.186 0.985 0.350
O 4c 0.806 0.250 0.425
O 4c 0.987 0.750 0.090
Ba has 9 or 10 O at 2.63–3.13 Å; Si has 4 O at 1.62–1.64 Å.

VASP's OSZICAR for Ba2SiO4 at 5 GPa, and the stress from its OUTCAR, to which the script adds a correction for the finite basis (the Pulay stress):
       N       E                     dE             d eps       ncg     rms          rms(c)
DAV:   1    -0.438804378767E+03   -0.43880E+03   -0.73749E+00  4112   0.142E+01    0.427E+00
DAV:   2    -0.438725003269E+03    0.79375E-01   -0.45406E-01  5088   0.521E+00    0.330E+00
DAV:   3    -0.438721144078E+03    0.38592E-02   -0.32003E-01  4712   0.228E+00    0.104E+00
DAV:   4    -0.438709859642E+03    0.11284E-01   -0.21004E-01  4736   0.239E+00    0.965E-01
DAV:   5    -0.438703820754E+03    0.60389E-02   -0.26480E-02  4728   0.866E-01    0.131E-01
DAV:   6    -0.438704016368E+03   -0.19561E-03   -0.15804E-03  4936   0.172E-01    0.670E-02
DAV:   7    -0.438704092106E+03   -0.75738E-04   -0.16537E-04  4864   0.597E-02    0.316E-02
DAV:   8    -0.438704061659E+03    0.30447E-04   -0.30843E-05  3320   0.406E-02    0.112E-02
DAV:   9    -0.438704060077E+03    0.15817E-05   -0.10186E-05  2592   0.233E-02
   1 F= -.43870406E+03 E0= -.43870406E+03  d E =-.124012E-12
  in kB      48.80420    48.28331    48.63554     0.00000     0.00000     0.00000
  external pressure =       48.57 kB  Pullay stress =        0.00 kB
